# Thermal expansion and heat capacity: Zn3Ga8Co, polymorph S91

Zn3Ga8Co is treated as an alloy, with no charges.

Thermal expansion and heat capacity of polymorph S91, from harmonic phonons in the learned potential
| At 300 K | Value | Error bar | The bar covers |
| --- | --- | --- | --- |
| Volume expansion, first order (10⁻⁶/K) | 64.5 | ±14.5 | supercell, mesh and strain; the two theories |
| Volume expansion, quasi-harmonic over volume (10⁻⁶/K) | 78.9 | ±15.5 | the two theories; the fit's range |
| Grüneisen parameter, αBV/Cv | 1.96 | ±0.44 | supercell, mesh and strain; the two theories |
| Cp (J/(K mol of atoms)) | 24.96 | ±0.41 | supercell, mesh and strain; the expansion's bar |
| Vibrational entropy (J/(K mol of atoms)) | 39.98 | ±0.01 | supercell, mesh and strain |
| Static bulk modulus (GPa) | 74.6 | ±0.1 | supercell, mesh and strain |
| Bulk modulus, quasi-harmonic over volume (GPa) | 64.5 | ±2.3 | the fit's range |
| Cp (J/(g K)) | 0.368 | ±0.006 | supercell, mesh and strain; the expansion's bar |
| Debye temperature of the hot limit, from the mean square frequency (K) | 259 | not calculated | nothing |

Linear expansion of S91 at 300 K, to first order (10⁻⁶/K)
| Run | Along a | Along b | Along c | Least principal value | Middle | Greatest |
| --- | --- | --- | --- | --- | --- | --- |
| Main | 23.3 | 23.3 | 17.9 | 17.9 | 23.3 | 23.3 |
| Repeated with other settings | 23.4 | 23.4 | 18.2 | 18.2 | 23.4 | 23.4 |

Against temperature
| T (K) | Volume expansion, first order (10⁻⁶/K) | Volume expansion, quasi-harmonic over volume (10⁻⁶/K) | Cp, first order (J/(g K)) | Bulk modulus, quasi-harmonic over volume (GPa) |
| --- | --- | --- | --- | --- |
| 100 | 50.7 | 56.0 | 0.277 | 71.1 |
| 200 | 61.8 | 71.5 | 0.348 | 67.9 |
| 300 | 64.5 | 78.9 | 0.368 | 64.5 |
| 400 | 65.4 | 85.5 | 0.379 | 61.0 |
| 600 | 66.1 | none | 0.393 | none |

Sources of the error bar on the first-order volume expansion of S91, added in quadrature
| Source | Arithmetic | Change (10⁻⁶/K) |
| --- | --- | --- |
| supercell, mesh and strain | 64.99 − 64.46 | 0.53 |
| the two theories | 78.93 − 64.46 | 14.47 |

Limits and warnings
No bar covers anharmonicity beyond the quasi-harmonic level or the functional's error.
In S91 45% of the rms force at 600 K isn't harmonic, so its values at that temperature and above are rough.
Values above room temperature assume that the phase survives. The electrons' heat capacity is left out.

Wall time and hardware
The relaxation and the phonons at rest, under strain and at each volume, with their tests, in the learned potential, for S91 (24 atoms in the cell): 24 s on one H100 and 20 CPU cores, both shared with up to five other calculations.
